# Ordering by a cluster expansion and Monte Carlo: Ba5MgZnFeAgBr18

DFT here is VASP in r²SCAN+rVV10.

## The cells

The lattice of Ba5MgZnFeAgBr18 (F1), in its primitive cell (Å, degrees and fractional coordinates), with the shared sites' fillings Mg 0.25, Fe 0.25, Zn 0.25, Ag 0.25
P1; a 9.221, b 9.505, c 9.820, α 102.6, β 98.4, γ 95.2
Br 0.072 0.726 0.744
Br 0.692 0.567 0.758
Ba 0.846 0.905 0.925
Br 0.074 0.477 0.149
Br 0.912 0.148 0.243
Ba 0.107 0.754 0.421
Br 0.204 0.100 0.512
Br 0.831 0.923 0.563
Ba 0.971 0.309 0.642
Br 0.455 0.726 0.345
Br 0.295 0.475 0.526
Ba 0.465 0.269 0.768
Br 0.336 0.554 0.923
Br 0.184 0.139 0.893
Mg/Fe/Zn/Ag 0.308 0.809 0.919
Br 0.533 0.982 0.090
Br 0.161 0.877 0.128
Ba 0.292 0.221 0.236
Br 0.801 0.749 0.185
Br 0.564 0.378 0.117
Mg/Fe/Zn/Ag 0.660 0.927 0.329
Br 0.838 0.507 0.435
Br 0.596 0.181 0.464
Mg/Fe/Zn/Ag 0.547 0.652 0.566
Br 0.797 0.225 0.877
Br 0.464 0.888 0.724
Mg/Fe/Zn/Ag 0.830 0.375 0.177

The last line of VASP's OSZICAR on the fine mesh, in eV for the primitive cell
F1-3, 54 atoms: 1 F= -.93527835E+03 E0= -.93527835E+03  d E =-.105702E-77  mag=     9.9999
O4, 27 atoms: 1 F= -.46760877E+03 E0= -.46760877E+03  d E =-.550778E-37  mag=     5.0000
O5, 27 atoms: 1 F= -.46758906E+03 E0= -.46758906E+03  d E =-.330250E-20  mag=     5.0000
F1-33, 54 atoms: 1 F= -.93497604E+03 E0= -.93497604E+03  d E =-.349082E-53  mag=    10.0000
O8, 27 atoms: 1 F= -.46746278E+03 E0= -.46746278E+03  d E =-.486573E-18  mag=     5.0000
O9, 27 atoms: 1 F= -.46744994E+03 E0= -.46744994E+03  d E =-.618493E-20  mag=     5.0000
O10, 27 atoms: 1 F= -.46742333E+03 E0= -.46742333E+03  d E =-.134758E-13  mag=     5.0000
O11, 27 atoms: 1 F= -.46736052E+03 E0= -.46736052E+03  d E =-.359282E-68  mag=     5.0000
O12, 27 atoms: 1 F= -.46727922E+03 E0= -.46727922E+03  d E =-.637106E-18  mag=     5.0000
O13, 27 atoms: 1 F= -.46725646E+03 E0= -.46725646E+03  d E =-.128318E-28  mag=     5.0000
O14, 27 atoms: 1 F= -.46716527E+03 E0= -.46716527E+03  d E =-.361028E-20  mag=     5.0000
O15, 27 atoms: 1 F= -.46690021E+03 E0= -.46690021E+03  d E =-.277227E-16  mag=     5.0000

Orderings in DFT, in meV per atom from the lowest. Those without an earlier name are named O with their rank
| Ordering | Atoms | Space group | Volume (Å³/atom) | Gap in r²SCAN+rVV10 (eV) | DFT | Predicted with it left out |
| --- | --- | --- | --- | --- | --- | --- |
| F3-1 | 27 | P1 | 30.86 | 1.001 | 0.00 | 0.26 |
| F1-1 | 27 | P1 | 30.87 | 1.001 | 0.02 | 0.25 |
| F1-3 | 54 | P1 | 30.70 | 1.018 | 2.66 | 2.40 |
| O4 | 27 | P1 | 30.78 | 0.877 | 3.79 | 3.40 |
| O5 | 27 | P1 | 30.59 | 1.054 | 4.52 | 2.38 |
| F3-6 | 54 | P1 | 30.90 | 0.780 | 6.29 | 7.60 |
| F1-33 | 54 | P1 | 30.83 | 0.765 | 8.26 | 9.52 |
| O8 | 27 | P1 | 30.73 | 0.753 | 9.20 | 8.54 |
| O9 | 27 | P1 | 31.06 | 0.830 | 9.67 | 11.05 |
| O10 | 27 | P1 | 30.62 | 0.674 | 10.66 | 7.59 |
| O11 | 27 | P1 | 31.04 | 0.910 | 12.98 | 16.83 |
| O12 | 27 | P1 | 30.69 | 0.743 | 15.99 | 18.26 |
| O13 | 27 | P1 | 31.60 | 0.664 | 16.84 | 18.38 |
| O14 | 27 | P1 | 31.04 | 0.502 | 20.21 | 17.22 |
| O15 | 27 | P1 | 30.70 | 0.344 | 30.03 | 24.71 |

## The lowest new orderings as DFT relaxed them

O4: a 9.169, b 9.450, c 9.948, α 102.4, β 97.1, γ 94.1
Br 0.072 0.753 0.735
Br 0.716 0.552 0.786
Ba 0.826 0.896 0.922
Br 0.048 0.471 0.136
Br 0.904 0.135 0.235
Ba 0.098 0.756 0.408
Br 0.192 0.109 0.525
Br 0.816 0.919 0.537
Ba 0.028 0.390 0.717
Br 0.453 0.745 0.340
Br 0.289 0.486 0.513
Ba 0.480 0.261 0.766
Br 0.333 0.557 0.912
Br 0.208 0.143 0.905
Mg 0.311 0.826 0.910
Br 0.530 0.979 0.097
Br 0.151 0.870 0.117
Ba 0.278 0.221 0.239
Br 0.785 0.745 0.185
Br 0.574 0.376 0.120
Fe 0.648 0.921 0.329
Br 0.840 0.505 0.450
Br 0.581 0.167 0.444
Ag 0.581 0.627 0.557
Br 0.807 0.202 0.852
Br 0.479 0.884 0.731
Zn 0.826 0.367 0.207
Energy 3.79 meV per atom.

O5: a 9.187, b 9.635, c 9.733, α 102.5, β 98.2, γ 95.2
Br 0.083 0.733 0.754
Br 0.718 0.548 0.774
Ba 0.828 0.897 0.919
Br 0.079 0.488 0.137
Br 0.917 0.152 0.242
Ba 0.112 0.746 0.424
Br 0.209 0.084 0.502
Br 0.836 0.926 0.573
Ba 0.955 0.282 0.617
Br 0.451 0.734 0.348
Br 0.277 0.463 0.536
Ba 0.457 0.278 0.765
Br 0.388 0.607 0.946
Br 0.173 0.157 0.885
Fe 0.319 0.826 0.921
Br 0.525 0.992 0.096
Br 0.161 0.883 0.114
Ba 0.280 0.229 0.234
Br 0.797 0.767 0.197
Br 0.552 0.382 0.121
Zn 0.651 0.918 0.350
Br 0.841 0.508 0.430
Br 0.600 0.170 0.460
Ag 0.580 0.622 0.552
Br 0.786 0.218 0.882
Br 0.451 0.887 0.731
Mg 0.829 0.370 0.163
Energy 4.52 meV per atom.

O8: a 9.211, b 9.587, c 9.834, α 103.6, β 97.8, γ 95.1
Br 0.069 0.733 0.745
Br 0.707 0.542 0.763
Ba 0.818 0.890 0.915
Br 0.051 0.492 0.125
Br 0.918 0.153 0.226
Ba 0.114 0.762 0.426
Br 0.180 0.109 0.516
Br 0.813 0.903 0.574
Ba 0.022 0.380 0.713
Br 0.442 0.726 0.327
Br 0.282 0.476 0.513
Ba 0.468 0.256 0.760
Br 0.338 0.551 0.914
Br 0.190 0.158 0.904
Mg 0.316 0.816 0.917
Br 0.531 0.983 0.091
Br 0.153 0.878 0.120
Ba 0.300 0.215 0.242
Br 0.801 0.773 0.203
Br 0.579 0.387 0.122
Zn 0.645 0.915 0.351
Br 0.851 0.495 0.424
Br 0.600 0.167 0.457
Ag 0.584 0.643 0.549
Br 0.798 0.217 0.884
Br 0.450 0.885 0.719
Fe 0.836 0.364 0.174
Energy 9.20 meV per atom.

O9: a 9.374, b 9.587, c 9.720, α 101.2, β 99.0, γ 95.7
Br 0.083 0.723 0.768
Br 0.680 0.584 0.742
Ba 0.858 0.918 0.924
Br 0.103 0.483 0.151
Br 0.915 0.153 0.234
Ba 0.105 0.749 0.421
Br 0.206 0.090 0.506
Br 0.841 0.920 0.577
Ba 0.940 0.258 0.597
Br 0.456 0.699 0.354
Br 0.277 0.469 0.553
Ba 0.459 0.278 0.770
Br 0.390 0.602 0.959
Br 0.177 0.148 0.891
Fe 0.316 0.820 0.932
Br 0.532 0.986 0.076
Br 0.179 0.886 0.131
Ba 0.295 0.233 0.242
Br 0.815 0.720 0.157
Br 0.562 0.368 0.119
Ag 0.666 0.912 0.321
Br 0.853 0.505 0.432
Br 0.588 0.188 0.473
Zn 0.497 0.653 0.585
Br 0.797 0.248 0.880
Br 0.427 0.880 0.717
Mg 0.840 0.395 0.165
Energy 9.67 meV per atom.

O10: a 9.233, b 9.596, c 9.760, α 103.0, β 98.1, γ 95.6
Br 0.073 0.735 0.746
Br 0.709 0.546 0.765
Ba 0.825 0.891 0.913
Br 0.056 0.485 0.128
Br 0.913 0.149 0.229
Ba 0.114 0.759 0.424
Br 0.179 0.105 0.515
Br 0.814 0.907 0.569
Ba 0.020 0.381 0.714
Br 0.440 0.720 0.328
Br 0.281 0.474 0.521
Ba 0.465 0.262 0.759
Br 0.341 0.559 0.923
Br 0.187 0.166 0.902
Zn 0.319 0.808 0.917
Br 0.532 0.980 0.091
Br 0.159 0.880 0.114
Ba 0.296 0.219 0.243
Br 0.805 0.758 0.191
Br 0.578 0.383 0.123
Mg 0.645 0.918 0.337
Br 0.852 0.493 0.425
Br 0.593 0.176 0.461
Ag 0.585 0.648 0.552
Br 0.794 0.218 0.886
Br 0.446 0.885 0.725
Fe 0.835 0.362 0.173
Energy 10.66 meV per atom.

O11: a 9.182, b 9.669, c 9.803, α 100.2, β 98.6, γ 96.4
Br 0.086 0.741 0.766
Br 0.695 0.576 0.770
Ba 0.858 0.917 0.940
Br 0.062 0.486 0.139
Br 0.912 0.162 0.246
Ba 0.119 0.737 0.425
Br 0.198 0.072 0.503
Br 0.821 0.902 0.583
Ba 0.944 0.255 0.604
Br 0.447 0.673 0.341
Br 0.249 0.450 0.546
Ba 0.456 0.276 0.758
Br 0.380 0.599 0.956
Br 0.176 0.165 0.893
Fe 0.326 0.818 0.921
Br 0.532 0.995 0.057
Br 0.188 0.891 0.128
Ba 0.287 0.244 0.244
Br 0.817 0.763 0.196
Br 0.576 0.376 0.111
Ag 0.626 0.921 0.316
Br 0.831 0.513 0.446
Br 0.583 0.182 0.459
Mg 0.623 0.688 0.564
Br 0.782 0.215 0.860
Br 0.446 0.860 0.704
Zn 0.834 0.387 0.197
Energy 12.98 meV per atom.

O12: a 9.308, b 9.430, c 9.891, α 103.6, β 98.7, γ 94.2
Br 0.063 0.706 0.755
Br 0.681 0.578 0.732
Ba 0.854 0.917 0.924
Br 0.103 0.477 0.156
Br 0.914 0.177 0.235
Ba 0.118 0.760 0.434
Br 0.201 0.107 0.520
Br 0.847 0.940 0.573
Ba 0.937 0.298 0.601
Br 0.461 0.684 0.346
Br 0.274 0.475 0.542
Ba 0.462 0.283 0.776
Br 0.367 0.575 0.943
Br 0.198 0.111 0.907
Mg 0.303 0.828 0.928
Br 0.547 0.967 0.087
Br 0.162 0.878 0.146
Ba 0.301 0.219 0.250
Br 0.804 0.679 0.132
Br 0.575 0.350 0.122
Ag 0.661 0.906 0.329
Br 0.841 0.526 0.418
Br 0.589 0.202 0.479
Zn 0.499 0.651 0.578
Br 0.814 0.263 0.886
Br 0.440 0.887 0.714
Fe 0.841 0.422 0.163
Energy 15.99 meV per atom.

O13: a 9.707, b 9.611, c 9.570, α 100.9, β 99.0, γ 97.7
Br 0.051 0.690 0.754
Br 0.652 0.586 0.729
Ba 0.876 0.902 0.921
Br 0.044 0.502 0.124
Br 0.929 0.157 0.239
Ba 0.095 0.772 0.437
Br 0.207 0.121 0.514
Br 0.851 0.953 0.573
Ba 0.020 0.334 0.686
Br 0.477 0.726 0.339
Br 0.265 0.485 0.492
Ba 0.473 0.245 0.772
Br 0.316 0.494 0.903
Br 0.171 0.126 0.895
Ag 0.325 0.777 0.947
Br 0.548 0.993 0.088
Br 0.172 0.886 0.152
Ba 0.322 0.215 0.232
Br 0.806 0.767 0.191
Br 0.598 0.393 0.120
Mg 0.669 0.940 0.334
Br 0.857 0.487 0.427
Br 0.597 0.179 0.469
Zn 0.481 0.669 0.574
Br 0.797 0.222 0.885
Br 0.410 0.881 0.703
Fe 0.844 0.364 0.175
Energy 16.84 meV per atom.

O14: a 9.304, b 9.453, c 9.828, α 100.6, β 96.5, γ 95.6
Br 0.070 0.729 0.738
Br 0.686 0.595 0.784
Ba 0.877 0.916 0.934
Br 0.046 0.470 0.159
Br 0.895 0.133 0.250
Ba 0.117 0.765 0.425
Br 0.175 0.126 0.525
Br 0.800 0.895 0.542
Ba 0.020 0.382 0.723
Br 0.467 0.730 0.318
Br 0.343 0.490 0.522
Ba 0.464 0.262 0.757
Br 0.313 0.518 0.921
Br 0.177 0.139 0.900
Ag 0.330 0.801 0.910
Br 0.554 0.971 0.072
Br 0.174 0.886 0.143
Ba 0.282 0.230 0.235
Br 0.808 0.747 0.189
Br 0.577 0.372 0.117
Fe 0.658 0.924 0.300
Br 0.821 0.500 0.460
Br 0.566 0.143 0.432
Mg 0.586 0.685 0.563
Br 0.785 0.206 0.849
Br 0.445 0.889 0.686
Zn 0.819 0.366 0.221
Energy 20.21 meV per atom.

O15: a 9.253, b 9.423, c 9.817, α 101.2, β 95.2, γ 96.4
Br 0.084 0.751 0.737
Br 0.699 0.592 0.793
Ba 0.863 0.923 0.934
Br 0.091 0.467 0.180
Br 0.883 0.115 0.260
Ba 0.101 0.758 0.408
Br 0.173 0.117 0.529
Br 0.804 0.899 0.547
Ba 0.015 0.394 0.711
Br 0.469 0.740 0.336
Br 0.355 0.481 0.531
Ba 0.460 0.266 0.765
Br 0.316 0.551 0.915
Br 0.168 0.154 0.904
Zn 0.325 0.802 0.902
Br 0.541 0.960 0.075
Br 0.167 0.869 0.114
Ba 0.282 0.215 0.242
Br 0.799 0.732 0.182
Br 0.536 0.366 0.109
Fe 0.676 0.933 0.311
Br 0.816 0.505 0.458
Br 0.567 0.144 0.442
Mg 0.605 0.659 0.555
Br 0.785 0.220 0.854
Br 0.461 0.883 0.715
Ag 0.813 0.368 0.166
Energy 30.03 meV per atom.

## Every temperature

Canonical Monte Carlo (mchammer), cooling 16 boxes of 12×6×6 cells with 1728 shared sites, for about 74 kept sweeps at each temperature. Energies are from the lowest ordering in DFT, and ± is the standard error over the boxes. Vibrations are left out. The random limit has 20.95 meV per atom (± 1.41 over refits, in its height over the lowest ordering's fitted energy), and an entropy of 0.2054 k per atom, from which the rest is integrated. Its error grows on cooling, and can take it below zero
| T (K) | Energy (meV/atom) | Heat capacity (k per shared site) | Entropy (k/atom) | Free energy (meV/atom) |
| --- | --- | --- | --- | --- |
| 40000 | 20.39 ± 0.02 | 0.001 ± 0.000 | 0.2053 | −687.25 |
| 16000 | 19.42 ± 0.02 | 0.009 ± 0.001 | 0.2048 | −262.95 |
| 9000 | 18.07 ± 0.02 | 0.026 ± 0.001 | 0.2034 | −139.71 |
| 6000 | 16.55 ± 0.03 | 0.059 ± 0.003 | 0.2010 | −87.37 |
| 4000 | 14.30 ± 0.02 | 0.125 ± 0.008 | 0.1955 | −53.11 |
| 3000 | 12.28 ± 0.03 | 0.185 ± 0.010 | 0.1887 | −36.51 |
| 2400 | 10.58 ± 0.02 | 0.234 ± 0.018 | 0.1813 | −26.92 |
| 2000 | 9.19 ± 0.02 | 0.270 ± 0.014 | 0.1739 | −20.79 |
| 1700 | 7.93 ± 0.02 | 0.338 ± 0.017 | 0.1660 | −16.38 |
| 1450 | 6.88 ± 0.02 | 0.352 ± 0.026 | 0.1582 | −12.89 |
| 1200 | 5.59 ± 0.02 | 0.365 ± 0.021 | 0.1468 | −9.59 |
| 1050 | 4.77 ± 0.02 | 0.445 ± 0.028 | 0.1383 | −7.74 |
| 975 | 4.34 ± 0.01 | 0.431 ± 0.028 | 0.1334 | −6.87 |
| 937 | 4.12 ± 0.01 | 0.442 ± 0.024 | 0.1307 | −6.43 |
| 900 | 3.89 ± 0.01 | 0.491 ± 0.026 | 0.1277 | −6.02 |
| 862 | 3.64 ± 0.01 | 0.447 ± 0.021 | 0.1246 | −5.61 |
| 825 | 3.41 ± 0.01 | 0.467 ± 0.020 | 0.1213 | −5.22 |
| 780 | 3.14 ± 0.01 | 0.458 ± 0.019 | 0.1175 | −4.75 |
| 750 | 2.95 ± 0.01 | 0.506 ± 0.014 | 0.1145 | −4.45 |
| 712 | 2.70 ± 0.01 | 0.511 ± 0.034 | 0.1106 | −4.08 |
| 680 | 2.50 ± 0.01 | 0.447 ± 0.020 | 0.1072 | −3.78 |
| 637 | 2.23 ± 0.01 | 0.438 ± 0.018 | 0.1025 | −3.39 |
| 600 | 1.99 ± 0.01 | 0.463 ± 0.030 | 0.0980 | −3.07 |
| 520 | 1.52 ± 0.01 | 0.459 ± 0.058 | 0.0881 | −2.43 |
| 450 | 1.16 ± 0.01 | 0.325 ± 0.036 | 0.0796 | −1.92 |
| 390 | 0.89 ± 0.01 | 0.241 ± 0.027 | 0.0720 | −1.53 |
| 340 | 0.68 ± 0.01 | 0.210 ± 0.021 | 0.0654 | −1.23 |
| 300 | 0.52 ± 0.01 | 0.165 ± 0.016 | 0.0594 | −1.02 |
| 260 | 0.40 ± 0.01 | 0.211 ± 0.028 | 0.0546 | −0.82 |
| 225 | 0.29 ± 0.01 | 0.142 ± 0.012 | 0.0489 | −0.66 |
| 195 | 0.20 ± 0.01 | 0.096 ± 0.011 | 0.0444 | −0.54 |
| 170 | 0.14 ± 0.01 | 0.125 ± 0.016 | 0.0405 | −0.45 |
| 145 | 0.08 ± 0.01 | 0.100 ± 0.015 | 0.0361 | −0.37 |
| 125 | 0.04 ± 0.01 | 0.108 ± 0.019 | 0.0325 | −0.31 |
| 105 | −0.01 ± 0.00 | 0.120 ± 0.015 | 0.0278 | −0.26 |
| 90 | −0.05 ± 0.00 | 0.092 ± 0.009 | 0.0229 | −0.22 |
| 75 | −0.08 ± 0.00 | 0.102 ± 0.025 | 0.0183 | −0.20 |
| 62 | −0.10 ± 0.00 | 0.110 ± 0.029 | 0.0139 | −0.18 |
| 50 | −0.12 ± 0.00 | 0.054 ± 0.012 | 0.0096 | −0.17 |
| 40 | −0.13 ± 0.00 | 0.016 ± 0.004 | 0.0069 | −0.16 |

Order of Mg/Fe/Zn/Ag in those boxes. α is the Warren–Cowley parameter of a shell, with its number of neighbours: negative where unlike neighbours are commoner than by chance. The strongest wave's share of the occupations' variance, and the correlation beyond a quarter of the box along each axis (a root mean square), are near 0 without long-range order. Both leave out the order that comes from each element's preference for kinds of site, which the next table has, so they are also 0 in a crystal that is fully ordered in that way
| T (K) | α at 4.03 Å (0.5) | α at 4.44 Å (0.5) | α at 4.64 Å (0.5) | α at 5.00 Å (0.5) | α at 5.30 Å (0.5) | Strongest wave | Far along a | Far along b | Far along c |
| --- | --- | --- | --- | --- | --- | --- | --- | --- | --- |
| 40000 | −0.003 | −0.003 | −0.003 | −0.002 | −0.001 | 0.009 | 0.01 | 0.01 | 0.01 |
| 16000 | −0.009 | −0.010 | −0.004 | −0.003 | −0.007 | 0.009 | 0.01 | 0.01 | 0.02 |
| 9000 | −0.016 | −0.020 | −0.003 | −0.007 | −0.010 | 0.009 | 0.01 | 0.02 | 0.02 |
| 6000 | −0.015 | −0.034 | −0.008 | −0.010 | −0.017 | 0.009 | 0.02 | 0.01 | 0.01 |
| 4000 | −0.041 | −0.063 | −0.012 | −0.007 | −0.038 | 0.009 | 0.02 | 0.02 | 0.02 |
| 3000 | −0.048 | −0.093 | −0.010 | −0.005 | −0.062 | 0.009 | 0.02 | 0.02 | 0.01 |
| 2400 | −0.062 | −0.120 | −0.002 | −0.001 | −0.084 | 0.009 | 0.01 | 0.01 | 0.02 |
| 2000 | −0.081 | −0.145 | −0.002 | −0.001 | −0.115 | 0.009 | 0.01 | 0.01 | 0.01 |
| 1700 | −0.094 | −0.172 | −0.002 | 0.005 | −0.133 | 0.009 | 0.01 | 0.01 | 0.01 |
| 1450 | −0.118 | −0.193 | 0.005 | 0.014 | −0.161 | 0.008 | 0.01 | 0.01 | 0.01 |
| 1200 | −0.148 | −0.227 | 0.010 | 0.021 | −0.195 | 0.008 | 0.01 | 0.01 | 0.01 |
| 1050 | −0.172 | −0.246 | 0.008 | 0.028 | −0.220 | 0.008 | 0.01 | 0.01 | 0.01 |
| 975 | −0.186 | −0.257 | 0.005 | 0.032 | −0.233 | 0.008 | 0.01 | 0.01 | 0.01 |
| 937 | −0.193 | −0.262 | 0.006 | 0.032 | −0.239 | 0.008 | 0.01 | 0.01 | 0.01 |
| 900 | −0.200 | −0.269 | 0.003 | 0.040 | −0.247 | 0.008 | 0.01 | 0.01 | 0.01 |
| 862 | −0.209 | −0.275 | 0.000 | 0.042 | −0.254 | 0.008 | 0.01 | 0.01 | 0.01 |
| 825 | −0.220 | −0.280 | 0.001 | 0.042 | −0.262 | 0.008 | 0.01 | 0.01 | 0.01 |
| 780 | −0.230 | −0.286 | −0.006 | 0.049 | −0.269 | 0.008 | 0.01 | 0.01 | 0.01 |
| 750 | −0.236 | −0.291 | −0.006 | 0.049 | −0.276 | 0.007 | 0.01 | 0.01 | 0.01 |
| 712 | −0.247 | −0.297 | −0.013 | 0.053 | −0.283 | 0.007 | 0.01 | 0.01 | 0.01 |
| 680 | −0.255 | −0.301 | −0.019 | 0.055 | −0.288 | 0.007 | 0.01 | 0.01 | 0.01 |
| 637 | −0.266 | −0.307 | −0.027 | 0.059 | −0.297 | 0.007 | 0.01 | 0.01 | 0.01 |
| 600 | −0.276 | −0.312 | −0.037 | 0.062 | −0.303 | 0.007 | 0.01 | 0.01 | 0.01 |
| 520 | −0.295 | −0.320 | −0.067 | 0.067 | −0.315 | 0.007 | 0.01 | 0.01 | 0.01 |
| 450 | −0.309 | −0.325 | −0.096 | 0.068 | −0.322 | 0.007 | 0.01 | 0.01 | 0.01 |
| 390 | −0.316 | −0.327 | −0.133 | 0.066 | −0.326 | 0.007 | 0.01 | 0.01 | 0.01 |
| 340 | −0.321 | −0.329 | −0.167 | 0.065 | −0.329 | 0.008 | 0.01 | 0.01 | 0.01 |
| 300 | −0.325 | −0.331 | −0.204 | 0.057 | −0.330 | 0.008 | 0.01 | 0.01 | 0.01 |
| 260 | −0.327 | −0.331 | −0.232 | 0.044 | −0.330 | 0.008 | 0.01 | 0.02 | 0.01 |
| 225 | −0.329 | −0.332 | −0.263 | 0.025 | −0.331 | 0.009 | 0.01 | 0.02 | 0.01 |
| 195 | −0.330 | −0.332 | −0.286 | −0.006 | −0.332 | 0.010 | 0.01 | 0.02 | 0.01 |
| 170 | −0.331 | −0.332 | −0.299 | −0.037 | −0.332 | 0.011 | 0.01 | 0.03 | 0.02 |
| 145 | −0.332 | −0.332 | −0.311 | −0.074 | −0.332 | 0.012 | 0.02 | 0.04 | 0.02 |
| 125 | −0.332 | −0.332 | −0.319 | −0.113 | −0.332 | 0.015 | 0.02 | 0.06 | 0.02 |
| 105 | −0.332 | −0.332 | −0.323 | −0.165 | −0.332 | 0.019 | 0.02 | 0.09 | 0.02 |
| 90 | −0.332 | −0.332 | −0.327 | −0.209 | −0.332 | 0.020 | 0.02 | 0.12 | 0.03 |
| 75 | −0.332 | −0.332 | −0.329 | −0.251 | −0.332 | 0.025 | 0.02 | 0.16 | 0.03 |
| 62 | −0.333 | −0.333 | −0.330 | −0.281 | −0.333 | 0.026 | 0.03 | 0.20 | 0.03 |
| 50 | −0.333 | −0.333 | −0.330 | −0.302 | −0.333 | 0.030 | 0.03 | 0.22 | 0.04 |
| 40 | −0.333 | −0.333 | −0.330 | −0.313 | −0.333 | 0.031 | 0.03 | 0.24 | 0.03 |

The three sizes side by side, as 4×4×4 / 6×6×6 / 12×6×6 cells, with about 2667 / 259 / 74 kept sweeps at each temperature. A larger box whose energy stays above a smaller one's may have fallen out of equilibrium, and its entropy is then too high
| T (K) | Energy (meV/atom) | Heat capacity (k per shared site) | Strongest wave of Mg/Fe/Zn/Ag |
| --- | --- | --- | --- |
| 40000 | 20.47 / 20.45 / 20.39 | 0.00 / 0.00 / 0.00 | 0.05 / 0.02 / 0.01 |
| 16000 | 19.44 / 19.43 / 19.42 | 0.01 / 0.01 / 0.01 | 0.05 / 0.02 / 0.01 |
| 9000 | 18.05 / 18.10 / 18.07 | 0.03 / 0.03 / 0.03 | 0.05 / 0.02 / 0.01 |
| 6000 | 16.55 / 16.54 / 16.55 | 0.06 / 0.06 / 0.06 | 0.05 / 0.02 / 0.01 |
| 4000 | 14.28 / 14.31 / 14.30 | 0.13 / 0.13 / 0.12 | 0.05 / 0.02 / 0.01 |
| 3000 | 12.24 / 12.30 / 12.28 | 0.19 / 0.19 / 0.18 | 0.05 / 0.02 / 0.01 |
| 2400 | 10.54 / 10.56 / 10.58 | 0.26 / 0.25 / 0.23 | 0.05 / 0.02 / 0.01 |
| 2000 | 9.13 / 9.19 / 9.19 | 0.30 / 0.29 / 0.27 | 0.05 / 0.02 / 0.01 |
| 1700 | 7.92 / 7.98 / 7.93 | 0.35 / 0.31 / 0.34 | 0.05 / 0.02 / 0.01 |
| 1450 | 6.80 / 6.82 / 6.88 | 0.37 / 0.34 / 0.35 | 0.05 / 0.02 / 0.01 |
| 1200 | 5.54 / 5.62 / 5.59 | 0.40 / 0.44 / 0.36 | 0.04 / 0.01 / 0.01 |
| 1050 | 4.72 / 4.74 / 4.77 | 0.44 / 0.38 / 0.45 | 0.04 / 0.01 / 0.01 |
| 975 | 4.29 / 4.33 / 4.34 | 0.46 / 0.45 / 0.43 | 0.04 / 0.01 / 0.01 |
| 937 | 4.07 / 4.08 / 4.12 | 0.46 / 0.48 / 0.44 | 0.04 / 0.01 / 0.01 |
| 900 | 3.84 / 3.89 / 3.89 | 0.48 / 0.45 / 0.49 | 0.04 / 0.01 / 0.01 |
| 862 | 3.61 / 3.64 / 3.64 | 0.48 / 0.45 / 0.45 | 0.04 / 0.01 / 0.01 |
| 825 | 3.37 / 3.42 / 3.41 | 0.49 / 0.50 / 0.47 | 0.04 / 0.01 / 0.01 |
| 780 | 3.07 / 3.13 / 3.14 | 0.51 / 0.48 / 0.46 | 0.04 / 0.01 / 0.01 |
| 750 | 2.89 / 2.93 / 2.95 | 0.49 / 0.50 / 0.51 | 0.04 / 0.01 / 0.01 |
| 712 | 2.63 / 2.69 / 2.70 | 0.51 / 0.47 / 0.51 | 0.04 / 0.01 / 0.01 |
| 680 | 2.45 / 2.49 / 2.50 | 0.52 / 0.47 / 0.45 | 0.04 / 0.01 / 0.01 |
| 637 | 2.18 / 2.22 / 2.23 | 0.50 / 0.49 / 0.44 | 0.04 / 0.01 / 0.01 |
| 600 | 1.94 / 1.98 / 1.99 | 0.48 / 0.47 / 0.46 | 0.04 / 0.01 / 0.01 |
| 520 | 1.44 / 1.49 / 1.52 | 0.44 / 0.42 / 0.46 | 0.04 / 0.01 / 0.01 |
| 450 | 1.08 / 1.14 / 1.16 | 0.41 / 0.33 / 0.33 | 0.04 / 0.01 / 0.01 |
| 390 | 0.80 / 0.85 / 0.89 | 0.34 / 0.29 / 0.24 | 0.03 / 0.01 / 0.01 |
| 340 | 0.59 / 0.62 / 0.68 | 0.28 / 0.26 / 0.21 | 0.04 / 0.01 / 0.01 |
| 300 | 0.46 / 0.48 / 0.52 | 0.24 / 0.26 / 0.17 | 0.04 / 0.01 / 0.01 |
| 260 | 0.33 / 0.35 / 0.40 | 0.25 / 0.20 / 0.21 | 0.04 / 0.01 / 0.01 |
| 225 | 0.23 / 0.25 / 0.29 | 0.25 / 0.19 / 0.14 | 0.04 / 0.02 / 0.01 |
| 195 | 0.15 / 0.16 / 0.20 | 0.20 / 0.15 / 0.10 | 0.04 / 0.02 / 0.01 |
| 170 | 0.08 / 0.10 / 0.14 | 0.19 / 0.12 / 0.12 | 0.05 / 0.02 / 0.01 |
| 145 | 0.03 / 0.05 / 0.08 | 0.16 / 0.13 / 0.10 | 0.05 / 0.02 / 0.01 |
| 125 | −0.01 / 0.01 / 0.04 | 0.16 / 0.13 / 0.11 | 0.06 / 0.02 / 0.01 |
| 105 | −0.06 / −0.03 / −0.01 | 0.17 / 0.14 / 0.12 | 0.07 / 0.03 / 0.02 |
| 90 | −0.09 / −0.07 / −0.05 | 0.18 / 0.11 / 0.09 | 0.08 / 0.04 / 0.02 |
| 75 | −0.12 / −0.10 / −0.08 | 0.20 / 0.13 / 0.10 | 0.09 / 0.04 / 0.02 |
| 62 | −0.15 / −0.13 / −0.10 | 0.12 / 0.10 / 0.11 | 0.11 / 0.05 / 0.03 |
| 50 | −0.17 / −0.15 / −0.12 | 0.05 / 0.05 / 0.05 | 0.11 / 0.06 / 0.03 |
| 40 | −0.17 / −0.16 / −0.13 | 0.02 / 0.02 / 0.02 | 0.10 / 0.06 / 0.03 |
